# Optical properties: Sr2HSN, polymorph S2

The nominal charges in Sr2HSN are Sr +2, H +1, S -2 and N -3.

Optical properties of Sr2HSN in polymorph S2
Structure: S2 (Pmn21), 30 atoms
Method: independent electrons in r²SCAN+rVV10, shifted by 0.68 eV to HSE06's gap
Left out: excitons, local fields (not in the ±; a field response has them), transitions that need a phonon, spin–orbit coupling in the spectrum, bands over 21 eV up


VASP, static dielectric tensor before the shift
     E(ev)        X           Y           Z          XY          YZ          ZX
    0.000000    4.446870    4.485041    4.472100    0.000000    0.000000    0.000000

VASP, HSE06's levels at the band edges (eV)
 k-point     1 :       0.0000    0.0000    0.0000
  band No.  band energies     occupation
     95       2.6631      2.00000
     96       2.6874      2.00000
     97       6.2533      0.00000
     98       6.6030      0.00000

Direct transitions in r²SCAN+rVV10, with oscillator strengths f along x, y, z
lowest: 2.887 eV at Γ, (N p 63% and S p 24%) → (Sr d 97%), f = 0.0000, 0.0000, 0.0000
lowest with f ≥ 0.05: 2.939 eV at Γ, (N p 72% and S p 15%) → (Sr d 97%), f = 0.0000, 1.4602, 0.0000

First and highest prominent peaks of the mean ε₂ below 14 eV
5.72 eV: 4.78, N p → Sr d 39% and S p → Sr d 18%
8.80 eV: 5.12, N p → Sr d 34% and S p → Sr d 26%

Highest prominent peak of the loss function below 22 eV
15.4 eV: 0.96

Colour of daylight after 10 µm (CIELAB)
after the shift: L* 100, a* 0, b* 0
with no shift: L* 100, a* -1, b* 1

Values (± is the change between k-meshes, and at least the last digit; the spectrum's two meshes share their count along a₃)
Gap in r²SCAN+rVV10 (eV): 2.89
Gap in HSE06 (eV): 3.57 ± 0.01
Least direct gap after the shift (eV): 3.57 ± 0.01
Gap in HSE06 with r²SCAN's spin–orbit change (eV): 3.55 ± 0.01
Mean electronic permittivity after the shift: 4.16 ± 0.02
Most that the missing bands could add to it, by the sum rule: 0.16
Mean permittivity with no shift: 4.47
Mean index at 589 nm: 2.114 ± 0.005
Birefringence at 589 nm without local fields: 0.010 ± 0.010
Abbe number: 19 ± 1
Energy at which absorption first reaches 1 per µm (eV): 3.83 ± 0.05
Absorption 0.5 eV above the least direct gap (1/µm): 3.9 ± 0.3
Exciton's radius in the hydrogen model (Å): 7.1 (under the model's least radius, 8; binding: no value)
Ideal solar efficiency of a 500 nm film (%): 0.3 ± 0.1
Solar limit of a perfect absorber with the same gap (%): 1.0 ± 0.1

Wall time and hardware
Rough PBE steps, only to start the orbitals (for the spectrum), in VASP at 600 eV, 30 atoms of S2 (Pmn21), 12 k-points, 135 bands: 74 s on 60 CPU cores (Intel(R) Xeon(R) Processor)
r²SCAN+rVV10, self-consistent (for the spectrum), in VASP at 600 eV, 30 atoms of S2 (Pmn21), 12 k-points, 135 bands: 104 s on 60 CPU cores (Intel(R) Xeon(R) Processor)
r²SCAN+rVV10, dielectric function at the held density (for the spectrum), in VASP at 600 eV, 30 atoms of S2 (Pmn21), 12 k-points, 270 bands: 85 s on 60 CPU cores (Intel(R) Xeon(R) Processor)
r²SCAN+rVV10, dielectric function at the held density (for the spectrum), in VASP at 600 eV, 30 atoms of S2 (Pmn21), 24 k-points, 270 bands: 156 s on 60 CPU cores (Intel(R) Xeon(R) Processor)
r²SCAN+rVV10, dipoles at single k-points at the held density (for the spectrum), in VASP at 600 eV, 30 atoms of S2 (Pmn21), 1 k-point, 180 bands: 23 s on 60 CPU cores (Intel(R) Xeon(R) Processor)
Rough PBE steps, only to start the orbitals (for HSE06's gap), in VASP at 500 eV, 30 atoms of S2 (Pmn21), 6 k-points, 125 bands: 37 s on 60 CPU cores (AMD EPYC)
r²SCAN, self-consistent (for HSE06's gap), in VASP at 500 eV, 30 atoms of S2 (Pmn21), 6 k-points, 125 bands: 39 s on 60 CPU cores (AMD EPYC)
r²SCAN, continued with the band edges' points (for HSE06's gap), in VASP at 500 eV, 30 atoms of S2 (Pmn21), 6 k-points, 125 bands: 47 s on 60 CPU cores (AMD EPYC)
HSE06, self-consistent from converged r²SCAN orbitals (for HSE06's gap), in VASP at 500 eV, 30 atoms of S2 (Pmn21), 6 k-points, 120 bands: 441 s on 60 CPU cores (AMD EPYC)
Rough PBE steps, only to start the orbitals (for the error bar of HSE06's gap), in VASP at 500 eV, 30 atoms of S2 (Pmn21), 4 k-points, 135 bands: 28 s on 60 CPU cores (Intel(R) Xeon(R) Processor)
r²SCAN, self-consistent (for the error bar of HSE06's gap), in VASP at 500 eV, 30 atoms of S2 (Pmn21), 4 k-points, 135 bands: 36 s on 60 CPU cores (Intel(R) Xeon(R) Processor)
r²SCAN, continued with the band edges' points (for the error bar of HSE06's gap), in VASP at 500 eV, 30 atoms of S2 (Pmn21), 4 k-points, 135 bands: 44 s on 60 CPU cores (Intel(R) Xeon(R) Processor)
HSE06, self-consistent from converged r²SCAN orbitals (for the error bar of HSE06's gap), in VASP at 500 eV, 30 atoms of S2 (Pmn21), 4 k-points, 120 bands: 126 s on 60 CPU cores (Intel(R) Xeon(R) Processor)
Rough PBE steps, only to start the orbitals (for the spin–orbit change), in VASP at 500 eV, 30 atoms of S2 (Pmn21), 4 k-points, 135 bands: 31 s on 60 CPU cores (Intel(R) Xeon(R) Processor)
r²SCAN, self-consistent (for the spin–orbit change), in VASP at 500 eV, 30 atoms of S2 (Pmn21), 4 k-points, 135 bands: 44 s on 60 CPU cores (Intel(R) Xeon(R) Processor)
r²SCAN, continued with the band edges' points (for the spin–orbit change), in VASP at 500 eV, 30 atoms of S2 (Pmn21), 4 k-points, 135 bands: 53 s on 60 CPU cores (Intel(R) Xeon(R) Processor)
Rough PBE steps, only to start the orbitals of spinors (for the spin–orbit change), in VASP at 500 eV, 30 atoms of S2 (Pmn21), 4 k-points, 255 bands: 83 s on 60 CPU cores (Intel(R) Xeon(R) Processor)
r²SCAN with spin–orbit coupling, self-consistent (for the spin–orbit change), in VASP at 500 eV, 30 atoms of S2 (Pmn21), 4 k-points, 255 bands: 163 s on 60 CPU cores (Intel(R) Xeon(R) Processor)
r²SCAN with spin–orbit coupling, continued with the band edges' points (for the spin–orbit change), in VASP at 500 eV, 30 atoms of S2 (Pmn21), 4 k-points, 255 bands: 181 s on 60 CPU cores (Intel(R) Xeon(R) Processor)

Further known sources of error: the limited number of empty bands.
